# Phonons of SnO2 in DFT: Mn3Sn2SO9

Calculated with VASP (r²SCAN+rVV10) and phonopy.

## The displacements

| Run | Atom | Displacement (Å) | Energy above the undisplaced cell (meV) | Restoring force over displacement (eV/Å²) | Electronic steps |
| --- | --- | --- | --- | --- | --- |
| 1 | Sn 1 | 0.0000 0.0190 0.0064 | 6.54 | 23.683 | 20 |
| 2 | Sn 1 | 0.0179 0.0089 0.0000 | 5.92 | 20.476 | 12 |
| 3 | Sn 1 | −0.0089 0.0000 −0.0179 | 8.10 | 31.356 | 18 |
| 4 | Sn 14 | 0.0000 0.0190 0.0064 | 6.57 | 23.755 | 10 |
| 5 | Sn 14 | 0.0179 0.0089 0.0000 | 6.76 | 24.713 | 18 |
| 6 | Sn 14 | −0.0089 0.0000 −0.0179 | 8.05 | 31.248 | 15 |
| 7 | O 27 | 0.0000 0.0190 0.0064 | 4.86 | 14.785 | 16 |
| 8 | O 27 | 0.0179 0.0089 0.0000 | 3.08 | 6.461 | 22 |
| 9 | O 27 | −0.0089 0.0000 −0.0179 | 5.09 | 16.427 | 15 |
| 10 | O 53 | 0.0000 0.0190 0.0064 | 4.82 | 14.801 | 11 |
| 11 | O 53 | 0.0179 0.0089 0.0000 | 6.41 | 22.478 | 21 |
| 12 | O 53 | −0.0089 0.0000 −0.0179 | 4.94 | 15.645 | 11 |
| 13 | O 27 | 0.0000 −0.0190 −0.0064 | 4.69 | 14.789 | 13 |
| 14 | O 27 | −0.0179 −0.0089 0.0000 | 3.11 | 6.426 | 15 |
| 15 | O 27 | 0.0089 0.0000 0.0179 | 4.94 | 15.663 | 21 |
| 16 | O 53 | 0.0000 −0.0190 −0.0064 | 4.71 | 14.743 | 12 |
| 17 | O 53 | −0.0179 −0.0089 0.0000 | 6.43 | 22.937 | 33 |
| 18 | O 53 | 0.0089 0.0000 0.0179 | 5.10 | 16.436 | 10 |
| 19 | Sn 1 | 0.0000 −0.0190 −0.0064 | 6.55 | 23.676 | 15 |
| 20 | Sn 1 | −0.0179 −0.0089 0.0000 | 5.90 | 20.508 | 19 |
| 21 | Sn 1 | 0.0089 0.0000 0.0179 | 8.08 | 31.366 | 12 |
| 22 | Sn 14 | 0.0000 −0.0190 −0.0064 | 6.57 | 23.728 | 17 |
| 23 | Sn 14 | −0.0179 −0.0089 0.0000 | 6.72 | 24.794 | 22 |
| 24 | Sn 14 | 0.0089 0.0000 0.0179 | 8.07 | 31.351 | 20 |

## The run that the report quotes

```
DAV:  12    -0.108341435208E+04   -0.91471E-04   -0.13849E-03 11296   0.739E-01    0.370E-01
DAV:  13    -0.108341434617E+04    0.59120E-05   -0.59058E-04 12528   0.661E-01    0.424E-01
DAV:  14    -0.108341438213E+04   -0.35961E-04   -0.31957E-04 11784   0.186E-01    0.446E-01
DAV:  15    -0.108341437103E+04    0.11096E-04   -0.37817E-05  9704   0.233E-01    0.273E-01
DAV:  16    -0.108341437825E+04   -0.72229E-05   -0.62270E-05  8896   0.209E-01    0.117E-01
DAV:  17    -0.108341438405E+04   -0.57929E-05   -0.30379E-05  6648   0.961E-02    0.132E-01
DAV:  18    -0.108341438629E+04   -0.22450E-05   -0.14261E-05  5704   0.313E-02
   1 F= -.10834144E+04 E0= -.10834144E+04  d E =-.133704E-12
```

```
  FREE ENERGIE OF THE ION-ELECTRON SYSTEM (eV)
  ---------------------------------------------------
  free  energy   TOTEN  =     -1083.41438629 eV

  energy  without entropy=    -1083.41438629  energy(sigma->0) =    -1083.41438629
 POSITION                                       TOTAL-FORCE (eV/Angst)
 -----------------------------------------------------------------------------------
     -3.82507      3.82507     -8.00269        -0.037600      0.028907     -0.034946
      5.66871      8.57196     -4.80161        -0.011794      0.007768      0.004829
      5.66871      8.57196     -1.60054         0.002315     -0.003320      0.004262
      5.66871      8.57196      1.60054         0.001248     -0.000737     -0.001913
      0.92182      3.82507     -8.00269         0.008951      0.000820     -0.016998
      0.92182      3.82507     -4.80161         0.014859     -0.004641      0.012589
      0.92182      3.82507     -1.60054         0.014345     -0.017803      0.016547
      5.66871     13.31885     -4.80161         0.000353      0.002719     -0.016515
      5.66871     13.31885     -1.60054         0.001883     -0.009678      0.007160
      5.66871      3.82507     -1.60054        -0.004045     -0.003168      0.006272
      0.92182      8.57196      1.60054         0.003187      0.007552      0.009366
      0.92182      8.57196     -4.80161         0.010089     -0.009911     -0.000742
      0.92182      8.57196     -1.60054         0.007024     -0.007728      0.005179
     -0.92182     10.41560     -4.80161        -0.042807      0.034425     -0.035706
     -0.92182      0.92182     -4.80161         0.008901     -0.011104      0.016077
     -0.92182      0.92182     -1.60054         0.009250      0.001949      0.011962
      3.82507      5.66871     -8.00269         0.003185      0.006755     -0.017665
      3.82507     10.41560     -4.80161        -0.004556      0.006166     -0.002394
      3.82507     10.41560     -1.60054        -0.003208      0.003696      0.004155
      3.82507     10.41560      1.60054        -0.017525      0.014202      0.005058
     -0.92182      5.66871     -4.80161        -0.002683      0.014407      0.008617
     -0.92182      5.66871     -1.60054         0.001498     -0.000753      0.005451
      8.57196     10.41560      1.60054         0.004530     -0.003365     -0.000583
     -0.92182      5.66871     -8.00269        -0.005390      0.009290     -0.017570
      3.82507      5.66871     -4.80161        -0.009341      0.003259      0.005999
      3.82507      5.66871     -1.60054        -0.003645     -0.003300      0.007263
      1.45162      1.45162      0.00000        -0.066464     -0.056330     -0.121790
     -3.29527      1.45162     -6.40215         0.002468      0.013737     -0.078521
      6.19851      6.19851     -3.20107        -0.004774     -0.005407      0.010058
      6.19851      6.19851     -0.00000        -0.000152     -0.000635     -0.001178
      1.45162     10.94540     -6.40215         0.000988      0.000127     -0.007548
      1.45162     10.94540     -3.20108         0.004347     -0.003133      0.002489
      1.45162     10.94540      0.00000         0.000335     -0.001342      0.016450
     -3.29527      6.19851     -6.40215        -0.007884     -0.003986     -0.006725
      6.19851     10.94540     -3.20107        -0.004035     -0.002074      0.001147
      6.19851     10.94540     -0.00000        -0.003934     -0.004681      0.002757
      1.45162      6.19851      0.00000        -0.004844     -0.008485      0.001908
      1.45162      6.19851     -6.40215         0.000425     -0.000196     -0.003439
      1.45162      6.19851     -3.20107        -0.002794     -0.005326      0.005159
      3.29527      3.29527      0.00000         0.011214      0.021446     -0.081223
     -1.45162      3.29527     -6.40215        -0.051990     -0.041068     -0.107017
     -1.45162      3.29527     -3.20108         0.006268      0.004392      0.016978
      8.04216      8.04216     -0.00000         0.010088      0.003076      0.002343
      3.29527     12.78905     -6.40215         0.006482      0.005177     -0.003205
      3.29527      3.29527     -6.40215         0.005900      0.004767     -0.001036
      3.29527      3.29527     -3.20107         0.001356      0.000199      0.010067
     -1.45162      8.04216     -6.40215        -0.002562      0.001827     -0.006741
     -1.45162      8.04216     -3.20107         0.000980     -0.002922      0.002221
      8.04216     12.78905     -0.00000         0.003485      0.000305      0.005356
      3.29527      8.04216      0.00000         0.001849      0.003953      0.001588
      3.29527      8.04216     -6.40215         0.006473      0.006123     -0.007248
      3.29527      8.04216     -3.20108         0.002080      0.001681      0.003431
     -2.38231      2.37344     -8.02062         0.199233     -0.023654      0.601069
     -2.37344      2.37345     -4.80161         0.020481      0.012512     -0.113067
      7.12034      7.12033     -1.60054        -0.008617      0.005459     -0.013325
      2.37345      7.12034     -8.00269        -0.010178     -0.001465      0.008957
      2.37344     11.86722     -4.80161        -0.011070     -0.001530      0.005286
      2.37344      2.37344     -4.80161        -0.007483      0.004147     -0.012596
      2.37344      2.37345     -1.60054         0.022055      0.010655     -0.112530
     -2.37345      7.12033     -4.80161         0.011127     -0.007712      0.006334
      7.12033     11.86722     -1.60054        -0.002854      0.005511     -0.005558
      7.12033     11.86722      1.60054         0.001331     -0.001376     -0.000239
      2.37344      7.12033      1.60054         0.010941     -0.006677      0.003371
      2.37345      7.12033     -4.80161         0.000895     -0.000931      0.002438
      2.37344      7.12033     -1.60054        -0.003726      0.007277     -0.008488
      0.00000      9.49378     -6.40215         0.002587     -0.001023      0.027870
     -0.00000      9.49378     -3.20107        -0.022918      0.028448     -0.010997
     -0.00000      9.49378      0.00000        -0.011291      0.002262     -0.020724
      0.00000      0.00000      0.00000        -0.044911     -0.048437      0.001869
      4.74689      9.49378     -6.40215         0.003215     -0.001562      0.028327
      4.74689      9.49378     -3.20108         0.003731     -0.003227     -0.007625
      4.74689      9.49378     -0.00000         0.004007     -0.001626     -0.008265
      0.00000      4.74689     -6.40215        -0.044901     -0.049609      0.002194
      0.00000      4.74689     -3.20107        -0.010163      0.002336     -0.022816
      0.00000      4.74689      0.00000        -0.022911      0.027328     -0.010762
      4.74689      4.74689     -0.00000         0.026307      0.019753      0.015584
      4.74689      4.74689     -6.40215         0.025756      0.020327      0.014161
      4.74689      4.74689     -3.20108         0.005034      0.005180     -0.012506
 -----------------------------------------------------------------------------------
    total drift:                                0.000736     -0.000795      0.000700
```

## Frequencies at the wave vectors that the supercell holds, in THz

(−0.231, −0.308, −0.385): 2.92 3.91 5.09 5.64 6.65 7.08 7.20 7.53 9.23 9.76 15.07 15.37 15.76 16.46 17.99 18.68 22.03 22.45

(0.308, 0.077, −0.154): 3.15 3.47 5.85 5.98 6.50 7.27 7.70 7.88 8.35 9.84 15.91 16.03 16.24 17.24 18.10 20.03 20.35 22.25

(0.077, −0.231, 0.462): 3.25 3.68 4.05 4.48 5.91 6.03 7.45 7.66 10.41 10.57 14.15 14.25 15.67 15.94 18.28 18.34 22.68 22.82

(−0.385, 0.154, −0.308): 3.48 4.12 4.84 5.79 6.88 7.45 7.91 8.68 8.94 9.35 14.95 15.87 16.58 16.80 18.39 19.51 21.21 21.89

(−0.462, 0.385, 0.231): 3.49 3.72 5.07 5.66 7.24 7.45 7.77 8.10 9.35 9.72 14.73 15.64 16.86 16.94 18.21 18.96 21.53 21.68

(0.154, −0.462, −0.077): 3.80 4.16 4.88 5.03 6.12 6.39 7.05 7.20 9.80 10.06 14.64 14.68 15.55 15.81 18.62 18.81 22.52 22.67

Further known sources of error: the electrons' incomplete convergence.
